# Searches of neighbouring compositions: LiGaPdI4

DFT here is VASP in r²SCAN+rVV10. “The potential” is a learned interatomic potential.

GaPdI5, as DFT relaxed it:
P21/c; a 7.218, b 10.854, c 15.040, α 90.0, β 111.6, γ 90.0
Ga 4e 0.767 0.499 0.764
Pd 4e 0.284 0.000 0.072
I 4e 0.561 0.670 0.643
I 4e 0.000 0.162 0.000
I 4e 0.704 0.001 0.418
I 4e 0.130 0.001 0.288
I 4e 0.560 0.171 0.144
Ga has 4 I at 2.51–2.63 Å; Pd has 4 I at 2.62–2.64 Å.

The relaxation of GaPdI5 on the coarser k-mesh, printed by the script:
step   energy/eV  volume/Å³  force/(eV/Å)  pressure/GPa  cycles
   1  -626.07363   1072.274        0.2061         0.718      26
   2   -626.0902   1093.846        0.2056         0.539      11
   3  -626.12249   1099.458        0.0346        -0.003      16
   4   -626.1218   1095.794        0.0339        -0.009      13

VASP's OSZICAR for GaPdI5, on the final 3×2×2 k-mesh:
       N       E                     dE             d eps       ncg     rms          rms(c)
DAV:   1    -0.626245210545E+03   -0.62625E+03   -0.83552E+00  3960   0.132E+01    0.768E+00
DAV:   2    -0.626109894039E+03    0.13532E+00   -0.94266E-01  4640   0.101E+01    0.520E+00
DAV:   3    -0.626111539911E+03   -0.16459E-02   -0.24038E-01  4232   0.378E+00    0.331E+00
DAV:   4    -0.626117895809E+03   -0.63559E-02   -0.65791E-02  4784   0.702E-01    0.265E+00
DAV:   5    -0.626118663314E+03   -0.76750E-03   -0.42752E-02  4848   0.117E+00    0.176E+00
DAV:   6    -0.626115103784E+03    0.35595E-02   -0.10593E-02  4440   0.820E-01    0.139E+00
DAV:   7    -0.626117556986E+03   -0.24532E-02   -0.21588E-03  4480   0.278E-01    0.118E+00
DAV:   8    -0.626117849215E+03   -0.29223E-03   -0.84890E-04  4296   0.667E-02    0.150E+00
DAV:   9    -0.626117885031E+03   -0.35816E-04   -0.18456E-04  3792   0.354E-02    0.163E+00
DAV:  10    -0.626117860733E+03    0.24298E-04   -0.38220E-05  3096   0.185E-02    0.161E+00
DAV:  11    -0.626117144597E+03    0.71614E-03   -0.11437E-04  3760   0.330E-02    0.920E-01
DAV:  12    -0.626116879329E+03    0.26527E-03   -0.33017E-05  2720   0.324E-02    0.675E-01
DAV:  13    -0.626116803233E+03    0.76096E-04   -0.30861E-05  2544   0.426E-02    0.611E-01
DAV:  14    -0.626116745443E+03    0.57791E-04   -0.60176E-05  3000   0.272E-02    0.553E-01
DAV:  15    -0.626116721160E+03    0.24282E-04   -0.70967E-06  2112   0.180E-02    0.527E-01
DAV:  16    -0.626116611259E+03    0.10990E-03   -0.21122E-05  2464   0.412E-02    0.410E-01
DAV:  17    -0.626116395210E+03    0.21605E-03   -0.83127E-06  2128   0.185E-02    0.172E-01
DAV:  18    -0.626116343813E+03    0.51397E-04   -0.87479E-06  2120   0.153E-02    0.112E-01
DAV:  19    -0.626116308443E+03    0.35370E-04   -0.40319E-06  2112   0.145E-02    0.715E-02
DAV:  20    -0.626116276079E+03    0.32364E-04   -0.22343E-06  2040   0.948E-03    0.356E-02
DAV:  21    -0.626116257813E+03    0.18266E-04   -0.14850E-06  1944   0.726E-03    0.162E-02
DAV:  22    -0.626116246854E+03    0.10959E-04   -0.10207E-06  1920   0.764E-03    0.491E-03
DAV:  23    -0.626116240504E+03    0.63495E-05   -0.77076E-07  1920   0.504E-03
   1 F= -.62611624E+03 E0= -.62611624E+03  d E =-.258840E-50

LiGaPdI6, as DFT relaxed it:
P-1; a 7.848, b 8.150, c 10.910, α 106.2, β 103.4, γ 91.0
Li 2i 0.598 0.363 0.341
Ga 2i 0.822 0.738 0.600
Pd 2i 0.751 0.499 0.004
I 2i 0.777 0.679 0.351
I 2i 0.864 0.137 0.278
I 2i 0.006 0.717 0.014
I 2i 0.496 0.286 0.010
I 2i 0.277 0.548 0.367
I 2i 0.385 0.047 0.310
Li has 6 I at 2.88–3.39 Å; Ga has 4 I at 2.55–2.59 Å; Pd has 4 I at 2.61–2.65 Å.

The relaxation of LiGaPdI6 on the coarser k-mesh, printed by the script:
step   energy/eV  volume/Å³  force/(eV/Å)  pressure/GPa  cycles
   1  -375.52826    635.639         0.185         0.716      16
   2  -375.53792    648.422         0.187         0.473      11
   3  -375.56036    649.491        0.0229         0.009      14
   4  -375.56074    649.618        0.0178         0.024      12

VASP's OSZICAR for LiGaPdI6, on the final 3×3×3 k-mesh:
       N       E                     dE             d eps       ncg     rms          rms(c)
DAV:   1    -0.375670734167E+03   -0.37567E+03   -0.52237E+00  4164   0.146E+01    0.584E+00
DAV:   2    -0.375560222582E+03    0.11051E+00   -0.69424E-01  4688   0.115E+01    0.416E+00
DAV:   3    -0.375564377676E+03   -0.41551E-02   -0.18153E-01  4500   0.290E+00    0.278E+00
DAV:   4    -0.375566580901E+03   -0.22032E-02   -0.37068E-02  5104   0.106E+00    0.193E+00
DAV:   5    -0.375566786924E+03   -0.20602E-03   -0.30317E-02  5076   0.210E+00    0.101E+00
DAV:   6    -0.375564365734E+03    0.24212E-02   -0.96460E-03  4424   0.118E+00    0.326E-01
DAV:   7    -0.375564790493E+03   -0.42476E-03   -0.32257E-03  4848   0.233E-01    0.408E-01
DAV:   8    -0.375564732214E+03    0.58279E-04   -0.44023E-04  4488   0.665E-02    0.365E-01
DAV:   9    -0.375564450408E+03    0.28181E-03   -0.86898E-05  4096   0.356E-02    0.880E-02
DAV:  10    -0.375564750257E+03   -0.29985E-03   -0.54261E-05  4016   0.470E-02    0.355E-01
DAV:  11    -0.375564623200E+03    0.12706E-03   -0.98939E-06  2728   0.158E-02    0.179E-01
DAV:  12    -0.375564542956E+03    0.80244E-04   -0.28277E-06  2528   0.160E-02    0.779E-02
DAV:  13    -0.375564515251E+03    0.27705E-04   -0.29020E-06  2568   0.950E-03    0.408E-02
DAV:  14    -0.375564500585E+03    0.14666E-04   -0.21425E-06  2552   0.110E-02    0.228E-02
DAV:  15    -0.375564494061E+03    0.65246E-05   -0.17754E-06  2472   0.933E-03    0.165E-02
DAV:  16    -0.375564493548E+03    0.51223E-06   -0.10469E-06  2456   0.834E-03
   1 F= -.37556449E+03 E0= -.37556449E+03  d E =-.693581E-14

Li2PdI4, as DFT relaxed it:
Cmce; a 11.322, b 8.474, c 8.498, α 90.0, β 90.0, γ 90.0
Li 8e 0.750 0.752 0.250
Pd 4b 0.000 0.000 0.500
I 8d 0.734 0.000 0.000
I 8f 0.500 0.778 0.778
Li has 6 I at 2.85–3.02 Å; Pd has 4 I at 2.65–2.66 Å.

The relaxation of Li2PdI4 on the coarser k-mesh, printed by the script:
step   energy/eV  volume/Å³  force/(eV/Å)  pressure/GPa  cycles
   1  -265.43527    401.866        0.2539         0.917       8
   2  -265.44154    409.956        0.2435         0.502      12
   3  -265.47228    407.723        0.0336         0.065      13
   4  -265.47273    407.621        0.0088        -0.009      14

VASP's OSZICAR for Li2PdI4, on the final 4×4×3 k-mesh:
       N       E                     dE             d eps       ncg     rms          rms(c)
DAV:   1    -0.265449370787E+03   -0.26545E+03   -0.31756E+00  2136   0.950E+00    0.412E+00
DAV:   2    -0.265473322301E+03   -0.23952E-01   -0.17864E-01  3408   0.291E+00    0.303E+00
DAV:   3    -0.265476411900E+03   -0.30896E-02   -0.20178E-02  2984   0.136E+00    0.561E-01
DAV:   4    -0.265475733637E+03    0.67826E-03   -0.47711E-03  3240   0.116E+00    0.197E-01
DAV:   5    -0.265475671833E+03    0.61804E-04   -0.88830E-04  3024   0.304E-01    0.123E-01
DAV:   6    -0.265475592717E+03    0.79116E-04   -0.17279E-04  3224   0.134E-01    0.715E-02
DAV:   7    -0.265475537409E+03    0.55308E-04   -0.40218E-05  2920   0.977E-02    0.257E-02
DAV:   8    -0.265475525692E+03    0.11717E-04   -0.78304E-06  1784   0.571E-02    0.750E-03
DAV:   9    -0.265475530352E+03   -0.46596E-05   -0.39399E-06  1352   0.127E-02    0.381E-03
DAV:  10    -0.265475528363E+03    0.19890E-05   -0.10491E-06  1368   0.111E-02
   1 F= -.26547553E+03 E0= -.26547553E+03  d E =-.168638E-16

LiPdI3, as DFT relaxed it:
P21/c; a 4.481, b 12.416, c 11.130, α 90.0, β 91.4, γ 90.0
Li 4e 0.732 0.790 0.381
Pd 4e 0.197 0.918 0.125
I 4e 0.862 0.409 0.610
I 4e 0.781 0.432 0.139
I 4e 0.451 0.252 0.869
Li has 5 I at 2.82–3.07 Å; Pd has 4 I at 2.62–2.63 Å.

The relaxation of LiPdI3 on the coarser k-mesh, printed by the script:
step   energy/eV  volume/Å³  force/(eV/Å)  pressure/GPa  cycles
   1   -405.9318    603.943        0.1843         0.994       9
   2  -405.95018    616.097        0.1827         0.638      13
   3  -405.97581    620.391        0.0304        -0.034      14
   4  -405.97772    618.481        0.0235          0.03      15
   5  -405.97858    619.099        0.0119         0.023      15

VASP's OSZICAR for LiPdI3, on the final 5×2×2 k-mesh:
       N       E                     dE             d eps       ncg     rms          rms(c)
DAV:   1    -0.405946376862E+03   -0.40595E+03   -0.40821E+00  2736   0.937E+00    0.448E+00
DAV:   2    -0.405982608123E+03   -0.36231E-01   -0.31343E-01  4640   0.397E+00    0.326E+00
DAV:   3    -0.405984579963E+03   -0.19718E-02   -0.24419E-02  4224   0.198E+00    0.155E+00
DAV:   4    -0.405983838391E+03    0.74157E-03   -0.12681E-02  4224   0.141E+00    0.281E-01
DAV:   5    -0.405983854171E+03   -0.15780E-04   -0.18803E-03  4232   0.334E-01    0.156E-01
DAV:   6    -0.405983787855E+03    0.66316E-04   -0.21712E-04  4784   0.110E-01    0.968E-02
DAV:   7    -0.405983741040E+03    0.46815E-04   -0.69086E-05  3808   0.747E-02    0.231E-02
DAV:   8    -0.405983726205E+03    0.14835E-04   -0.11154E-05  2016   0.550E-02    0.101E-02
DAV:   9    -0.405983729278E+03   -0.30734E-05   -0.10412E-05  1896   0.143E-02
   1 F= -.40598373E+03 E0= -.40598373E+03  d E =-.465489E-67

GaI3, as DFT relaxed it:
P21/c; a 9.568, b 6.039, c 11.842, α 90.0, β 107.8, γ 90.0
Ga 4e 0.802 0.997 0.951
I 4e 0.666 0.249 0.787
I 4e 0.669 0.744 0.050
I 4e 0.998 0.231 0.119
Ga has 4 I at 2.50–2.68 Å.

The relaxation of GaI3 on the coarser k-mesh, printed by the script:
step   energy/eV  volume/Å³  force/(eV/Å)  pressure/GPa  cycles
   1  -344.60851    694.482        0.0638        -0.476      42
   2  -344.64097    680.684        0.0607        -0.345      12
   3  -344.67656    664.294        0.0459        -0.179      14
   4  -344.68571    647.405        0.0192         0.012       9
   5  -344.68731    647.627        0.0208         0.011      10
   6  -344.68832    651.616        0.0118         -0.04      12

VASP's OSZICAR for GaI3, on the final 4×3×2 k-mesh:
       N       E                     dE             d eps       ncg     rms          rms(c)
DAV:   1    -0.344725032894E+03   -0.34473E+03   -0.41745E+00  2616   0.113E+01    0.638E+00
DAV:   2    -0.344687149131E+03    0.37884E-01   -0.37839E-01  3296   0.426E+00    0.422E+00
DAV:   3    -0.344691778594E+03   -0.46295E-02   -0.10051E-01  3660   0.145E+00    0.303E+00
DAV:   4    -0.344694409999E+03   -0.26314E-02   -0.26044E-02  3896   0.441E-01    0.258E+00
DAV:   5    -0.344693366255E+03    0.10437E-02   -0.59519E-03  3924   0.216E-01    0.223E+00
DAV:   6    -0.344691897363E+03    0.14689E-02   -0.10560E-02  3060   0.438E-01    0.374E+00
DAV:   7    -0.344691783957E+03    0.11341E-03   -0.49082E-03  3088   0.341E-01    0.796E-01
DAV:   8    -0.344692031165E+03   -0.24721E-03   -0.19341E-03  3000   0.957E-02    0.112E+00
DAV:   9    -0.344691665698E+03    0.36547E-03   -0.23815E-04  3696   0.450E-02    0.801E-01
DAV:  10    -0.344690933702E+03    0.73200E-03   -0.23273E-04  2912   0.593E-02    0.606E-01
DAV:  11    -0.344690584937E+03    0.34877E-03   -0.80264E-04  3664   0.968E-02    0.198E+00
DAV:  12    -0.344690600034E+03   -0.15097E-04   -0.18720E-04  2768   0.365E-02    0.207E+00
DAV:  13    -0.344690492749E+03    0.10729E-03   -0.44849E-05  2968   0.274E-02    0.182E+00
DAV:  14    -0.344690493945E+03   -0.11961E-05   -0.83052E-04  3128   0.987E-02    0.761E-01
DAV:  15    -0.344690977671E+03   -0.48373E-03   -0.11142E-03  3264   0.878E-02    0.194E-01
DAV:  16    -0.344690999999E+03   -0.22328E-04   -0.98067E-05  2968   0.277E-02    0.202E-01
DAV:  17    -0.344690894152E+03    0.10585E-03   -0.68249E-06  2280   0.103E-02    0.111E-01
DAV:  18    -0.344690838112E+03    0.56040E-04   -0.29854E-06  1760   0.794E-03    0.661E-02
DAV:  19    -0.344690857201E+03   -0.19089E-04   -0.33190E-06  1616   0.641E-03    0.553E-02
DAV:  20    -0.344690853546E+03    0.36557E-05   -0.12211E-06  1576   0.654E-03
   1 F= -.34469085E+03 E0= -.34469085E+03  d E =-.292744E-11

The lowest states of the two searches for GaPdI3, in the potential:
group  atoms  Å³/atom  meV/atom
P21       10    33.49       0.0
P1        10    31.93       1.3
P2/c      40    32.03       3.8
P1        20    32.88       3.8
C2        20    31.94       4.7
P-1       20    32.33       4.9
P1        10    32.66       5.3
P1        20    33.04       5.4
P1        20    34.18       6.5
P1        20    32.48       6.5
P1        30    33.49       6.8
P-1       10    32.34       6.9

The lowest of them:
P21; a 4.514, b 10.693, c 7.098, α 90.0, β 102.2, γ 90.0
Ga 2a 0.911 0.145 0.418
Pd 2a 0.821 0.459 0.604
I 2a 0.299 0.719 0.283
I 2a 0.979 0.875 0.690
I 2a 0.418 0.079 0.147
Ga has 3 I at 2.61–2.71 Å; Pd has 3 I at 2.60–2.78 Å; Ga–Pd contacts of 2.35 Å.

The lowest states of the two searches for Ga2PdI6, in the potential:
group  atoms  Å³/atom  meV/atom
P1        18    35.22       0.0
P21       18    35.38       4.3
P1        18    35.60       4.6
P1        18    34.65       5.2
P21       18    37.11       5.6
P21       18    37.24       5.8
P1        27    36.26       8.4
P1        18    36.49       9.1
P1        18    36.52       9.3
P1        18    36.60       9.5
P1        18    36.19       9.6
P1        27    36.20       9.9

The lowest of them:
P1; a 6.919, b 8.437, c 11.057, α 79.2, β 89.8, γ 89.1
Ga 0.993 0.282 0.154
Ga 0.424 0.676 0.874
Ga 0.548 0.312 0.394
Ga 0.039 0.714 0.612
Pd 0.867 0.534 0.061
Pd 0.508 0.498 0.741
I 0.189 0.915 0.743
I 0.707 0.089 0.290
I 0.187 0.783 0.402
I 0.637 0.247 0.622
I 0.125 0.435 0.735
I 0.691 0.577 0.293
I 0.706 0.831 0.950
I 0.179 0.073 0.067
I 0.672 0.756 0.598
I 0.175 0.287 0.387
I 0.647 0.340 0.959
I 0.230 0.617 0.082
Ga has 3 or 4 I at 2.49–2.88 Å; Pd has 4 I at 2.64–2.92 Å; Ga–Pd contacts of 2.34–2.36 Å.

The lowest states of the two searches for GaPdI5, in the potential:
group   atoms  Å³/atom  meV/atom
C2/m       28    38.30       0.0
C2/m       28    38.28       0.0
P-1        28    38.42       0.2
P21/c      28    37.05       3.4
P21/c      28    37.04       3.4
Ima2       14    37.86       3.8
P-1        14    37.28       4.5
P-1        14    37.29       4.5
P21/c      28    36.09       5.9
P-1        28    38.95       6.1
P21212     28    36.13       6.2
P1         28    36.18       7.4

The lowest of them:
P21/c; a 7.167, b 10.772, c 14.940, α 90.0, β 111.6, γ 90.0
Ga 4e 0.768 0.999 0.263
Pd 4e 0.284 0.500 0.572
I 4e 0.560 0.170 0.143
I 4e 0.000 0.663 0.500
I 4e 0.706 0.501 0.918
I 4e 0.132 0.501 0.787
I 4e 0.559 0.672 0.643
Ga has 4 I at 2.50–2.62 Å; Pd has 4 I at 2.60–2.62 Å.

The lowest states of the two searches for Li2PdI4, in the potential:
group  atoms  Å³/atom  meV/atom
Cmce      14    28.70       0.0
Cmce      14    28.70       0.0
P21       14    29.86       4.3
P21       14    29.86       4.3
P1        28    28.69       6.4
Pc        14    29.77       6.8
C2/c      28    29.76       7.0
Cc        28    28.70       7.1
P1        14    28.70       7.4
P1        14    28.71       7.4
Cm         7    30.09       7.4
Cm         7    30.09       7.5

The lowest of them:
Cmce; a 11.188, b 8.470, c 8.481, α 90.0, β 90.0, γ 90.0
Li 8e 0.750 0.752 0.250
Pd 4b 0.000 0.000 0.500
I 8d 0.734 0.000 0.000
I 8f 0.500 0.780 0.782
Li has 6 I at 2.82–3.02 Å; Pd has 4 I at 2.62 Å.

The lowest states of the two searches for LiPdI3, in the potential:
group  atoms  Å³/atom  meV/atom
P21/c     20    30.20       0.0
P21       20    30.76       1.1
P-1       20    29.95       1.1
P21       20    31.34       2.5
P1        20    30.93       2.6
P1        20    31.37       3.1
P-1       20    31.25       4.7
P-1       10    30.49       5.2
P-1       10    30.53       6.5
P-1       30    30.97       8.1
P1        30    30.16       8.1
P1        20    32.36       8.4

The lowest of them:
P21/c; a 4.423, b 12.358, c 11.054, α 90.0, β 91.7, γ 90.0
Li 4e 0.730 0.291 0.883
Pd 4e 0.198 0.418 0.625
I 4e 0.864 0.908 0.109
I 4e 0.780 0.933 0.639
I 4e 0.453 0.752 0.367
Li has 5 I at 2.80–3.04 Å; Pd has 4 I at 2.60–2.61 Å.

The lowest states of the two searches for LiGa2PdI7, in the potential:
group  atoms  Å³/atom  meV/atom
P1        22    35.58       0.0
P1        22    35.73       1.9
P-1       22    35.73       2.0
P-1       22    36.04       2.6
P1        22    35.53       2.8
P-1       22    35.57       3.3
P-1       22    35.84       3.4
P1        22    35.72       3.5
P1        22    35.72       3.5
P1        22    35.01       3.7
P-1       22    35.68       5.5
P1        22    35.70       5.8

The lowest of them:
P1; a 7.599, b 8.129, c 13.052, α 92.1, β 103.4, γ 92.2
Li 0.686 0.895 0.900
Li 0.241 0.904 0.311
Ga 0.106 0.415 0.330
Ga 0.890 0.559 0.664
Ga 0.352 0.183 0.825
Ga 0.658 0.776 0.174
Pd 0.044 0.359 0.592
Pd 0.965 0.606 0.418
I 0.669 0.511 0.277
I 0.612 0.215 0.988
I 0.044 0.131 0.861
I 0.854 0.823 0.562
I 0.320 0.663 0.452
I 0.155 0.152 0.440
I 0.144 0.358 0.149
I 0.965 0.849 0.131
I 0.345 0.455 0.726
I 0.440 0.951 0.711
I 0.691 0.308 0.551
I 0.574 0.015 0.283
I 0.429 0.722 0.000
I 0.872 0.608 0.853
Li has 4 or 5 I at 2.73–3.30 Å; Ga has 3 or 4 I at 2.48–2.75 Å; Pd has 3 I at 2.61–2.84 Å; Ga–Pd contacts of 2.33–2.34 Å.

The lowest states of the two searches for Li2Ga2PdI8, in the potential:
group   atoms  Å³/atom  meV/atom
P1         26    35.19       0.0
P1         13    34.35       0.5
Cm         26    32.77       0.5
P2         26    34.69       1.2
P1         26    35.47       1.3
Pc         26    34.63       1.5
P21212     26    34.80       1.6
P21212     26    34.95       1.9
P1         26    35.43       2.0
P1         13    35.46       2.1
Pba2       26    35.03       2.2
P1         13    34.95       3.1

The lowest of them:
P1; a 8.602, b 11.022, c 11.265, α 82.6, β 67.7, γ 67.8
Li 0.468 0.956 0.873
Li 0.840 0.244 0.854
Li 0.436 0.454 0.375
Li 0.828 0.736 0.364
Ga 0.045 0.504 0.611
Ga 0.695 0.207 0.624
Ga 0.060 0.994 0.099
Ga 0.691 0.700 0.127
Pd 0.154 0.272 0.620
Pd 0.947 0.456 0.461
I 0.996 0.064 0.650
I 0.238 0.825 0.913
I 0.018 0.400 0.844
I 0.523 0.371 0.810
I 0.514 0.064 0.632
I 0.752 0.133 0.089
I 0.765 0.312 0.402
I 0.249 0.136 0.067
I 0.985 0.557 0.162
I 0.280 0.284 0.364
I 0.025 0.892 0.319
I 0.519 0.869 0.310
I 0.510 0.558 0.134
I 0.705 0.660 0.611
I 0.778 0.805 0.908
I 0.238 0.644 0.569
Li has 4 I at 2.67–2.80 Å; Ga has 3 or 4 I at 2.54–2.78 Å; Pd has 3 or 4 I at 2.65–3.12 Å; Ga–Pd contacts of 2.35–2.37 Å.

The lowest states of the two searches for LiGa3PdI8, in the potential:
group  atoms  Å³/atom  meV/atom
P1        26    35.26       0.0
P1        26    35.14       0.5
P1        26    35.58       0.8
P1        26    35.49       1.1
P1        26    35.61       1.8
P1        26    34.82       2.6
P1        13    35.88      40.4
P1        13    35.72      40.9
P1        13    35.02      41.3
P1        26    37.87      41.7
P1        13    36.17      45.0
Cm        13    35.96      46.8

The lowest of them:
P1; a 6.835, b 8.108, c 16.678, α 90.1, β 95.5, γ 94.6
Li 0.696 0.171 0.053
Li 0.155 0.615 0.934
Ga 0.670 0.649 0.089
Ga 0.265 0.688 0.469
Ga 0.745 0.449 0.517
Ga 0.580 0.987 0.405
Ga 0.756 0.818 0.583
Ga 0.131 0.131 0.900
Pd 0.437 0.942 0.534
Pd 0.628 0.703 0.455
I 0.366 0.026 0.277
I 0.379 0.498 0.351
I 0.948 0.755 0.372
I 0.146 0.493 0.582
I 0.612 0.217 0.618
I 0.097 0.993 0.600
I 0.287 0.176 0.045
I 0.757 0.104 0.896
I 0.228 0.384 0.817
I 0.843 0.919 0.148
I 0.245 0.876 0.836
I 0.791 0.410 0.175
I 0.300 0.667 0.093
I 0.746 0.600 0.945
I 0.860 0.231 0.404
I 0.677 0.711 0.718
Li has 4 I at 2.75–2.82 Å; Ga has 2 to 4 I at 2.51–2.85 Å; Pd has 2 I at 2.70–2.77 Å; Ga–Pd contacts of 2.38–2.46 Å.

The lowest states of the two searches for Li2GaPdI5, in the potential:
group  atoms  Å³/atom  meV/atom
P-1       18    29.62       0.0
P1        18    29.66       0.2
P1        18    29.53       0.5
P1        18    29.74       0.8
P1        18    29.64       2.0
P1        18    29.17       5.2
P1        36    29.46       5.8
P1        18    29.15       6.0
P1        36    29.54       6.8
P1        18    30.00       7.3
P1        18    29.35      10.6
P1        18    29.62      13.6

The lowest of them:
P-1; a 4.089, b 9.797, c 13.705, α 101.8, β 96.9, γ 90.1
Li 2i 0.788 0.896 0.093
Li 2i 0.697 0.618 0.873
Ga 2i 0.621 0.249 0.670
Pd 2i 0.137 0.388 0.678
I 2i 0.224 0.822 0.936
I 2i 0.371 0.421 0.335
I 2i 0.636 0.024 0.739
I 2i 0.802 0.603 0.124
I 2i 0.050 0.795 0.492
Li has 5 or 6 I at 2.77–3.07 Å; Ga has 2 I at 2.57–2.68 Å; Pd has 4 I at 2.66–2.81 Å; Ga–Pd contacts of 2.41 Å.

The lowest states of the two searches for LiGaPdI6, in the potential:
group  atoms  Å³/atom  meV/atom
P-1       18    35.31       0.0
P-1       36    35.30       0.0
P-1       18    35.26       0.0
P-1       18    35.61       1.0
P1        18    36.04       1.6
P-1       18    37.26       1.7
P-1       18    37.27       1.7
P-1       36    37.26       1.8
P-1       36    37.26       1.8
P1        18    36.71       1.9
P-1       18    35.93       2.0
P1        18    36.35       2.1

The lowest of them:
P-1; a 7.778, b 8.055, c 10.888, α 106.0, β 103.3, γ 91.1
Li 2i 0.599 0.362 0.342
Ga 2i 0.823 0.740 0.600
Pd 2i 0.750 0.498 0.002
I 2i 0.778 0.680 0.352
I 2i 0.863 0.137 0.278
I 2i 0.006 0.718 0.014
I 2i 0.495 0.284 0.008
I 2i 0.278 0.549 0.367
I 2i 0.386 0.045 0.311
Li has 5 I at 2.84–2.97 Å; Ga has 4 I at 2.54–2.58 Å; Pd has 4 I at 2.60–2.63 Å.
